# Thermodynamic integration for MgBr2: Ba5Mg4Br18

Its self-consistent runs, the preliminary ones and those for corrections included. Energies and band edges depend on the cutoff and k-points, and different programs and functionals share no zero
| Program | Functional | Cutoff (eV) | Cell | Å³/atom | k-points | Energy (eV) | Pressure (GPa) | Largest force (eV/Å) |
| --- | --- | --- | --- | --- | --- | --- | --- | --- |
| VASP | r2scan+rvv10 | 600 | Mg1Br2 | 26.542 | 16 | −35.30233 | 0.010 | 0.0048 |
| VASP | r2scan+rvv10 | 600 | Mg11Br22 | 37.150 | 6 | −374.55780 | −0.809 | 3.1008 |
| VASP | r2scan+rvv10 | 600 | Mg12Br24 | 26.886 | 6 | −421.70160 | −0.003 | 1.1230 |
| VASP | r2scan+rvv10 | 600 | Mg12Br24 | 35.609 | 3 | −407.14470 | −0.934 | 2.2593 |
| VASP | r2scan+rvv10 | 600 | Mg12Br24 | 28.438 | 3 | −417.17718 | −0.696 | 1.9283 |
| VASP | r2scan+rvv10 | 600 | Mg11Br22 | 37.200 | 6 | −371.72886 | −0.561 | 2.7496 |
| VASP | r2scan+rvv10 | 600 | Mg12Br24 | 36.298 | 6 | −411.53112 | −0.039 | 2.5098 |
| VASP | r2scan+rvv10 | 600 | Mg12Br24 | 26.978 | 3 | −422.49383 | 0.385 | 0.9017 |
| VASP | r2scan+rvv10 | 600 | Mg12Br24 | 27.574 | 3 | −420.97298 | −0.607 | 1.4232 |
| VASP | r2scan+rvv10 | 600 | Mg11Br22 | 37.997 | 6 | −375.56571 | −1.198 | 2.6920 |
| VASP | r2scan+rvv10 | 600 | Mg12Br24 | 29.975 | 6 | −418.30431 | −1.631 | 1.5194 |
| VASP | r2scan+rvv10 | 600 | Mg12Br24 | 32.890 | 3 | −412.79880 | −0.092 | 2.2559 |
| VASP | r2scan+rvv10 | 600 | Mg12Br24 | 27.204 | 3 | −420.00470 | 0.068 | 1.7290 |
| VASP | r2scan+rvv10 | 600 | Mg11Br22 | 38.440 | 6 | −372.14316 | −0.484 | 3.4893 |
| VASP | r2scan+rvv10 | 600 | Mg12Br24 | 39.642 | 6 | −404.77149 | −0.551 | 2.6155 |
